# Adsorption in HSE06 for S135: AgB3PbF12

Its self-consistent runs, the preliminary ones and those for corrections included. Energies and band edges depend on the cutoff and k-points, and different programs and functionals share no zero. A gap that is reported also takes in k-points off these meshes
| Program | Functional | Cutoff (eV) | Cell | Å³/atom | k-points | Energy (eV) | Band edges on its mesh (eV) | Pressure (GPa) | Largest force (eV/Å) |
| --- | --- | --- | --- | --- | --- | --- | --- | --- | --- |
| Our DFT code | r2scan+rvv10 | 500 | Ag2Pb2B6F24 | 12.598 | 19 | −59429.87031 | 2.7056 7.1039 | −0.158 | 0.0530 |
| Our DFT code | r2scan+rvv10 | 500 | Ag2Pb2B6F24 | 12.588 | 19 | −59429.87294 | 2.7177 7.1151 | −0.001 | 0.0010 |
| Our DFT code | r2scan+rvv10 | 500 | Ag2Pb2B6F24 | 12.588 | 50 | −59429.87287 | 2.7179 7.1145 | −0.001 | 0.0010 |
| Our DFT code | r2scan+rvv10 | 500 | F24B6Pb2Ag2 | 35.461 | 4 | −59427.12533 | −3.9397 0.3276 | −0.090 | 0.0193 |
| Our DFT code | r2scan+rvv10 (spin) | 500 | F24B6Pb2Ag2H1 | 34.448 | 4 | −59441.68343 | −3.9063 −3.1385 | −0.212 | 0.7333 |
| Our DFT code | r2scan+rvv10 (spin) | 500 | F24B6Pb2Ag2H1 | 34.448 | 4 | −59440.22256 |  | 0.306 | 0.7742 |
| Our DFT code | r2scan+rvv10 (spin) | 500 | F24B6Pb2Ag2H1 | 34.448 | 4 | −59440.43792 |  | 0.326 | 0.6170 |
| Our DFT code | r2scan+rvv10 (spin) | 500 | F24B6Pb2Ag2H1 | 34.448 | 4 | −59441.79343 | −3.4927 −2.6665 | −0.110 | 0.4907 |
| Our DFT code | r2scan+rvv10 (spin) | 500 | F24B6Pb2Ag2H1 | 34.448 | 4 | −59440.87455 |  | −0.052 | 0.7240 |
| Our DFT code | r2scan+rvv10 (spin) | 500 | F24B6Pb2Ag2H1 | 34.448 | 4 | −59440.90428 | −0.5208 0.0283 | −0.082 | 1.0437 |
| Our DFT code | r2scan+rvv10 (spin) | 500 | F24B6Pb2Ag2H1 | 34.448 | 4 | −59441.82958 | −3.8846 −3.1450 | −0.342 | 0.7368 |
| Our DFT code | r2scan+rvv10 (spin) | 500 | F24B6Pb2Ag2H1 | 34.448 | 4 | −59441.88444 | −3.6505 −2.9020 | −0.231 | 0.7810 |
| Our DFT code | r2scan+rvv10 | 500 | H2 | 975.000 | 1 | −31.80144 | −10.7585 0.1427 | 0.000 | 0.0074 |
